# A search for the first reaction for S64: NaLi6Cr8CuO28

Its self-consistent runs, the preliminary ones and those for corrections included. Energies and band edges depend on the cutoff and k-points, and different programs and functionals share no zero
| Program | Functional | Cutoff (eV) | Cell | Å³/atom | k-points | Energy (eV) | Pressure (GPa) | Largest force (eV/Å) |
| --- | --- | --- | --- | --- | --- | --- | --- | --- |
| VASP | r2scan+rvv10 (spin) | 500 | Cr2O4 | 9.446 | 15 | −69.44684 |  | 0.5802 |
| VASP | r2scan+rvv10 (spin) | 600 | Cr2O4 | 9.347 | 24 | −69.55404 | 0.159 | 0.0104 |
| VASP | r2scan+rvv10 | 500 | Cr2O4 | 9.347 | 36 | −67.06453 |  | 0.4733 |
| VASP | r2scan+rvv10 (spin) | 500 | Cr2O4 | 9.347 | 36 | −69.50842 |  | 0.0402 |
| VASP | r2scan+rvv10 (spin) | 500 | Cr2O4 | 9.347 | 36 | −69.07031 |  | 0.0189 |
| VASP | r2scan+rvv10 (spin) | 500 | Cr4O8 | 9.347 | 27 | −138.33828 |  | 0.5509 |
| VASP | r2scan+rvv10 (spin) | 500 | Cr2O4 | 9.347 | 36 | −69.50250 |  | 0.0164 |
| VASP | r2scan+rvv10 (spin) | 500 | Cr4O8 | 9.347 | 28 | −138.38355 |  | 0.1858 |
| VASP | r2scan+rvv10 (spin) | 500 | Cr4O8 | 9.347 | 20 | −138.32255 |  | 0.5496 |
| VASP | r2scan+rvv10 (spin) | 500 | Cr2O4 | 10.667 | 33 | −68.79815 |  | 0.2760 |
| VASP | r2scan+rvv10 (spin) | 500 | Cr2O4 | 10.667 | 33 | −68.33418 |  | 0.6252 |
| VASP | r2scan+rvv10 (spin) | 500 | Cr4O8 | 10.667 | 18 | −136.88034 |  | 0.5671 |
| VASP | r2scan+rvv10 (spin) | 600 | Cr4O8 | 9.329 | 15 | −138.52762 | 0.012 | 0.0085 |
| VASP | r2scan+rvv10 (spin) | 600 | Cr2O4 | 9.347 | 90 | −69.55144 | 0.165 | 0.0389 |
| VASP | r2scan+rvv10 (spin) | 600 | Cr4O8 | 9.329 | 50 | −138.52613 | 0.019 | 0.0126 |
| VASP | r2scan+rvv10 (spin) | 500 | Cr2Cu2O8 | 11.784 | 12 | −117.66604 |  | 0.3391 |
| VASP | r2scan+rvv10 (spin) | 600 | Cr2Cu2O8 | 11.363 | 18 | −117.73341 | −0.039 | 0.0259 |
| VASP | r2scan+rvv10 | 500 | Cr2Cu2O8 | 11.363 | 32 | −117.34737 |  | 0.2234 |
| VASP | r2scan+rvv10 (spin) | 500 | Cr2Cu2O8 | 11.363 | 32 | −117.71003 |  | 0.0407 |
| VASP | r2scan+rvv10 (spin) | 500 | Cr2Cu2O8 | 11.363 | 32 | −117.71237 |  | 0.3214 |
| VASP | r2scan+rvv10 (spin) | 500 | Cr2Cu2O8 | 11.363 | 32 | −117.71005 |  | 0.0414 |
| VASP | r2scan+rvv10 (spin) | 500 | Cr4Cu4O16 | 11.363 | 22 | −235.30461 |  | 0.0439 |
| VASP | r2scan+rvv10 (spin) | 500 | Cr2Cu2O8 | 12.967 | 24 | −116.40309 |  | 2.3623 |
| VASP | r2scan+rvv10 (spin) | 500 | Cr2Cu2O8 | 12.967 | 24 | −116.38290 |  | 2.1810 |
| VASP | r2scan+rvv10 (spin) | 500 | Cr2Cu2O8 | 12.967 | 24 | −116.40309 |  | 2.3639 |
| VASP | r2scan+rvv10 (spin) | 600 | Cr2Cu2O8 | 11.459 | 12 | −117.76580 | −0.053 | 0.0131 |
| VASP | r2scan+rvv10 (spin) | 600 | Cr2Cu2O8 | 11.459 | 32 | −117.76660 | −0.052 | 0.0125 |
| VASP | r2scan+rvv10 (spin) | 500 | Li12Cr6O24 | 12.686 | 6 | −376.55253 |  | 0.2661 |
| VASP | r2scan+rvv10 | 600 | Li12Cr6O24 | 12.293 | 4 | −376.80298 | 0.001 | 0.0077 |
| VASP | r2scan+rvv10 | 600 | Li12Cr6O24 | 12.293 | 12 | −376.80164 | −0.055 | 0.0204 |
| VASP | r2scan+rvv10 (spin) | 500 | Li8Cr8O28 | 12.017 | 6 | −413.57593 |  | 0.5898 |
| VASP | r2scan+rvv10 | 600 | Li8Cr8O28 | 11.197 | 4 | −414.15874 | −0.019 | 0.0289 |
| VASP | r2scan+rvv10 | 600 | Li8Cr8O28 | 11.197 | 17 | −414.15630 | −0.060 | 0.0321 |
| VASP | r2scan+rvv10 (spin) | 500 | Na8Cr8O28 | 14.284 | 7 | −406.46930 |  | 0.4384 |
| VASP | r2scan+rvv10 | 600 | Na8Cr8O28 | 13.567 | 6 | −406.82836 | 0.008 | 0.0196 |
| VASP | r2scan+rvv10 | 600 | Na8Cr8O28 | 13.567 | 19 | −406.82998 | 0.039 | 0.0199 |
| VASP | r2scan+rvv10 (spin) | 500 | Cr2O4 | 9.441 | 15 | −69.49959 |  | 0.0066 |
| VASP | r2scan+rvv10 (spin) | 600 | Cr2O4 | 9.351 | 24 | −69.55397 | 0.070 | 0.0089 |
| VASP | r2scan+rvv10 | 500 | Cr2O4 | 9.351 | 36 | −67.06224 |  | 0.4784 |
| VASP | r2scan+rvv10 (spin) | 500 | Cr2O4 | 9.351 | 36 | −69.50834 |  | 0.0333 |
| VASP | r2scan+rvv10 (spin) | 500 | Cr2O4 | 9.351 | 36 | −69.07006 |  | 0.0233 |
| VASP | r2scan+rvv10 (spin) | 500 | Cr4O8 | 9.351 | 18 | −138.33702 |  | 0.5544 |
| VASP | r2scan+rvv10 (spin) | 500 | Cr2O4 | 9.351 | 36 | −69.50260 |  | 0.0087 |
| VASP | r2scan+rvv10 (spin) | 500 | Cr4O8 | 9.351 | 28 | −138.38333 |  | 0.1787 |
| VASP | r2scan+rvv10 (spin) | 500 | Cr4O8 | 9.351 | 20 | −138.32241 |  | 0.5362 |
| VASP | r2scan+rvv10 (spin) | 500 | Cr2O4 | 10.671 | 33 | −68.79477 |  | 0.2730 |
| VASP | r2scan+rvv10 (spin) | 500 | Cr2O4 | 10.671 | 33 | −68.33126 |  | 0.6328 |
| VASP | r2scan+rvv10 (spin) | 500 | Cr4O8 | 10.671 | 18 | −136.87305 |  | 0.5643 |
| VASP | r2scan+rvv10 (spin) | 600 | Cr2O4 | 9.351 | 90 | −69.55148 | 0.059 | 0.0321 |
| VASP | r2scan+rvv10 (spin) | 500 | Li4Cr4O14 | 13.058 | 9 | −206.85701 |  | 0.4272 |
| VASP | r2scan+rvv10 | 600 | Li4Cr4O14 | 12.621 | 6 | −207.03394 | −0.110 | 0.0251 |
| VASP | r2scan+rvv10 | 600 | Li4Cr4O14 | 12.621 | 24 | −207.03532 | −0.237 | 0.0273 |
| VASP | r2scan+rvv10 (spin) | 500 | Na4Cr4O14 | 14.420 | 14 | −203.07774 |  | 0.5308 |
| VASP | r2scan+rvv10 | 600 | Na4Cr4O14 | 13.364 | 7 | −203.35813 | −0.019 | 0.0157 |
| VASP | r2scan+rvv10 | 600 | Na4Cr4O14 | 13.364 | 38 | −203.35886 | −0.043 | 0.0163 |
| VASP | r2scan+rvv10 (spin) | 500 | Al10O16 | 9.125 | 8 | −240.58110 |  | 0.3450 |
| VASP | r2scan+rvv10 (spin) | 600 | Al10O16 | 9.067 | 8 | −240.60409 | 0.070 | 0.0062 |
| VASP | r2scan+rvv10 | 500 | Al10O16 | 9.067 | 10 | −240.20854 |  | 0.4591 |
| VASP | r2scan+rvv10 (spin) | 500 | Al10O16 | 9.067 | 10 | −240.61187 |  | 0.0062 |
| VASP | r2scan+rvv10 (spin) | 500 | Al10O16 | 9.067 | 10 | −240.59540 |  | 0.0713 |
| VASP | r2scan+rvv10 (spin) | 500 | Al10O16 | 9.067 | 18 | −240.59589 |  | 0.0715 |
| VASP | r2scan+rvv10 (spin) | 600 | Al10O16 | 9.067 | 24 | −240.60616 | 0.078 | 0.0064 |
| VASP | r2scan+rvv10 (spin) | 500 | Al4O6 | 8.514 | 13 | −95.09788 |  | 0.0294 |
| VASP | r2scan+rvv10 | 600 | Al4O6 | 8.441 | 10 | −95.10422 | 0.030 | 0.0027 |
| VASP | r2scan+rvv10 | 600 | Al4O6 | 8.441 | 32 | −95.10554 | 0.064 | 0.0028 |
| VASP | r2scan+rvv10 (spin) | 500 | Al4O6 | 9.364 | 20 | −94.79500 |  | 0.0631 |
| VASP | r2scan+rvv10 | 600 | Al4O6 | 9.300 | 13 | −94.79479 | 0.026 | 0.0050 |
| VASP | r2scan+rvv10 | 600 | Al4O6 | 9.300 | 69 | −94.79678 | 0.013 | 0.0050 |
| VASP | r2scan+rvv10 (spin) | 500 | Al16O24 | 8.998 | 8 | −379.15759 |  | 0.0680 |
| VASP | r2scan+rvv10 | 600 | Al16O24 | 8.921 | 6 | −379.18509 | −0.020 | 0.0148 |
| VASP | r2scan+rvv10 | 600 | Al16O24 | 8.921 | 18 | −379.18873 | 0.034 | 0.0150 |
| VASP | r2scan+rvv10 (spin) | 500 | Li4Al20O32 | 8.805 | 4 | −518.84304 |  | 0.0491 |
| VASP | r2scan+rvv10 | 600 | Li4Al20O32 | 8.773 | 4 | −518.88930 | −0.031 | 0.0014 |
| VASP | r2scan+rvv10 | 600 | Li4Al20O32 | 8.773 | 8 | −518.88993 | −0.041 | 0.0016 |
| VASP | r2scan+rvv10 (spin) | 500 | Al1Cr2Na1O8 | 12.528 | 13 | −115.67455 |  | 0.4783 |
| VASP | r2scan+rvv10 | 600 | Al1Cr2Na1O8 | 12.359 | 9 | −115.74723 | 0.006 | 0.0133 |
| VASP | r2scan+rvv10 | 600 | Al1Cr2Na1O8 | 12.359 | 43 | −115.74782 | 0.035 | 0.0122 |
| VASP | r2scan+rvv10 (spin) | 500 | Cr2O4 | 9.461 | 24 | −69.47463 |  | 0.1283 |
| VASP | r2scan+rvv10 (spin) | 600 | Cr2O4 | 9.354 | 35 | −69.55399 | −0.039 | 0.0063 |
| VASP | r2scan+rvv10 | 500 | Cr2O4 | 9.354 | 54 | −67.06571 |  | 0.4992 |
| VASP | r2scan+rvv10 (spin) | 500 | Cr2O4 | 9.354 | 54 | −69.51106 |  | 0.0340 |
| VASP | r2scan+rvv10 (spin) | 500 | Cr2O4 | 9.354 | 54 | −69.06635 |  | 0.0327 |
| VASP | r2scan+rvv10 (spin) | 500 | Cr4O8 | 9.354 | 27 | −138.34040 |  | 0.5396 |
| VASP | r2scan+rvv10 (spin) | 500 | Cr2O4 | 9.354 | 54 | −69.50243 |  | 0.0241 |
| VASP | r2scan+rvv10 (spin) | 500 | Cr4O8 | 9.354 | 35 | −138.38246 |  | 0.1920 |
| VASP | r2scan+rvv10 (spin) | 500 | Cr2O4 | 9.354 | 56 | −69.50778 |  | 0.0486 |
| VASP | r2scan+rvv10 (spin) | 500 | Cr4O8 | 9.354 | 30 | −138.32632 |  | 0.5344 |
| VASP | r2scan+rvv10 (spin) | 500 | Cr2O4 | 10.674 | 48 | −68.79099 |  | 0.2787 |
| VASP | r2scan+rvv10 (spin) | 500 | Cr2O4 | 10.674 | 48 | −68.32616 |  | 0.6172 |
| VASP | r2scan+rvv10 (spin) | 500 | Cr4O8 | 10.674 | 26 | −136.86800 |  | 0.5656 |
| VASP | r2scan+rvv10 (spin) | 600 | Cr4O8 | 9.326 | 20 | −138.52359 | 0.123 | 0.0120 |
| VASP | r2scan+rvv10 (spin) | 600 | Cr2O4 | 9.354 | 144 | −69.55137 | −0.036 | 0.0465 |
| VASP | r2scan+rvv10 (spin) | 600 | Cr4O8 | 9.326 | 80 | −138.52582 | 0.093 | 0.0137 |
| VASP | r2scan+rvv10 (spin) | 500 | Li8Cr16O52 | 15.554 | 3 | −735.53833 |  | 0.7368 |
| VASP | r2scan+rvv10 | 600 | Li8Cr16O52 | 13.789 | 3 | −736.87889 | −0.013 | 0.0173 |
| VASP | r2scan+rvv10 | 600 | Li8Cr16O52 | 13.789 | 10 | −736.87992 | −0.011 | 0.0174 |
